# A search under pressure: AlAg10B5Se6S8

DFT here is VASP in r²SCAN+rVV10.

P3 at 5 GPa, as DFT relaxed it:
P1; a 8.422, b 8.459, c 8.592, α 80.1, β 61.6, γ 72.5
Al 0.596 0.619 0.547
Ag 0.116 0.140 0.969
Ag 0.144 0.546 0.272
Ag 0.598 0.229 0.914
Ag 0.416 0.051 0.264
Ag 0.500 0.089 0.690
Ag 0.240 0.839 0.235
Ag 0.341 0.809 0.875
Ag 0.201 0.013 0.648
Ag 0.924 0.837 0.750
Ag 0.778 0.655 0.068
B 0.266 0.476 0.665
B 0.933 0.432 0.678
B 0.592 0.339 0.300
B 0.806 0.967 0.286
B 0.915 0.231 0.416
Se 0.162 0.249 0.210
Se 0.520 0.505 0.127
Se 0.267 0.704 0.532
Se 0.002 0.796 0.098
Se 0.400 0.489 0.810
Se 0.565 0.917 0.937
S 0.032 0.432 0.829
S 0.919 0.235 0.640
S 0.741 0.154 0.154
S 0.754 0.416 0.348
S 0.869 0.019 0.452
S 0.381 0.297 0.508
S 0.595 0.873 0.410
S 0.853 0.623 0.583
Al has 5 Se/S at 2.26–2.71 Å; Ag has 3 to 5 Se/S at 2.43–3.04 Å; B has 3 or 4 Se/S at 1.77–2.07 Å; Ag–Ag contacts of 2.75 Å.

VASP's OSZICAR for P3 at 5 GPa, and the stress from its OUTCAR, to which the script adds a correction for the finite basis (the Pulay stress):
       N       E                     dE             d eps       ncg     rms          rms(c)
DAV:   1    -0.386869782422E+03   -0.38687E+03   -0.86579E+00  7488   0.156E+01    0.394E+00
DAV:   2    -0.386620611028E+03    0.24917E+00   -0.95110E-01  7776   0.971E+00    0.249E+00
DAV:   3    -0.386633142400E+03   -0.12531E-01   -0.28080E-01  8016   0.224E+00    0.141E+00
DAV:   4    -0.386634691123E+03   -0.15487E-02   -0.66679E-02  7728   0.257E+00    0.670E-01
DAV:   5    -0.386632617768E+03    0.20734E-02   -0.16252E-02  7608   0.130E+00    0.867E-02
DAV:   6    -0.386632644842E+03   -0.27074E-04   -0.17427E-03  8448   0.299E-01    0.757E-02
DAV:   7    -0.386632658558E+03   -0.13716E-04   -0.17355E-04  7152   0.540E-02    0.445E-02
DAV:   8    -0.386632654261E+03    0.42966E-05   -0.18705E-05  4072   0.506E-02
   1 F= -.38663265E+03 E0= -.38663265E+03  d E =-.799543E-11
  in kB      45.27743    45.16894    44.75915    -0.17510     0.12346    -0.23711
  external pressure =       45.07 kB  Pullay stress =        0.00 kB

P5 at 5 GPa, as DFT relaxed it:
P1; a 8.406, b 8.520, c 8.653, α 78.0, β 61.7, γ 71.2
Al 0.598 0.620 0.540
Ag 0.151 0.122 0.984
Ag 0.148 0.551 0.239
Ag 0.619 0.217 0.910
Ag 0.381 0.068 0.305
Ag 0.499 0.067 0.679
Ag 0.246 0.833 0.244
Ag 0.361 0.778 0.886
Ag 0.124 0.975 0.739
Ag 0.878 0.831 0.714
Ag 0.778 0.669 0.054
B 0.275 0.476 0.667
B 0.940 0.416 0.670
B 0.584 0.350 0.302
B 0.803 0.976 0.275
B 0.930 0.235 0.398
Se 0.028 0.418 0.847
Se 0.511 0.525 0.131
Se 0.261 0.711 0.549
Se 0.990 0.816 0.080
Se 0.419 0.475 0.805
Se 0.541 0.933 0.954
S 0.932 0.223 0.628
S 0.727 0.171 0.154
S 0.755 0.421 0.341
S 0.158 0.260 0.216
S 0.901 0.016 0.419
S 0.380 0.305 0.510
S 0.594 0.883 0.415
S 0.872 0.607 0.559
Al has 5 Se/S at 2.27–2.65 Å; Ag has 3 to 5 Se/S at 2.38–3.14 Å; B has 3 or 4 Se/S at 1.78–2.07 Å.

VASP's OSZICAR for P5 at 5 GPa, and the stress from its OUTCAR, to which the script adds a correction for the finite basis (the Pulay stress):
       N       E                     dE             d eps       ncg     rms          rms(c)
DAV:   1    -0.386801264407E+03   -0.38680E+03   -0.84802E+00  7424   0.153E+01    0.391E+00
DAV:   2    -0.386556421648E+03    0.24484E+00   -0.94050E-01  7864   0.961E+00    0.250E+00
DAV:   3    -0.386567724607E+03   -0.11303E-01   -0.26697E-01  8176   0.207E+00    0.141E+00
DAV:   4    -0.386569344993E+03   -0.16204E-02   -0.65498E-02  7728   0.252E+00    0.650E-01
DAV:   5    -0.386567137017E+03    0.22080E-02   -0.16900E-02  7744   0.131E+00    0.910E-02
DAV:   6    -0.386567142457E+03   -0.54394E-05   -0.16630E-03  8272   0.296E-01    0.736E-02
DAV:   7    -0.386567155369E+03   -0.12912E-04   -0.18799E-04  7232   0.543E-02    0.428E-02
DAV:   8    -0.386567151690E+03    0.36783E-05   -0.13970E-05  3824   0.431E-02
   1 F= -.38656715E+03 E0= -.38656715E+03  d E =-.643270E-23
  in kB      46.26252    45.84627    45.65216    -0.25901    -0.34257     0.02788
  external pressure =       45.92 kB  Pullay stress =        0.00 kB

S24 at 5 GPa, as DFT relaxed it:
P1; a 6.875, b 8.068, c 10.505, α 110.2, β 90.4, γ 101.3
Al 0.411 0.252 0.484
Ag 0.499 0.781 0.676
Ag 0.363 0.680 0.391
Ag 0.368 0.849 0.170
Ag 0.584 0.711 0.926
Ag 0.976 0.056 0.196
Ag 0.942 0.377 0.610
Ag 0.554 0.348 0.864
Ag 0.875 0.007 0.483
Ag 0.344 0.246 0.169
Ag 0.772 0.352 0.241
B 0.123 0.818 0.866
B 0.186 0.978 0.653
B 0.995 0.544 0.006
B 0.750 0.634 0.232
B 0.947 0.126 0.867
Se 0.602 0.487 0.663
Se 0.391 0.972 0.965
Se 0.636 0.104 0.336
Se 0.500 0.541 0.111
Se 0.165 0.363 0.396
Se 0.726 0.091 0.722
S 0.952 0.330 0.030
S 0.980 0.726 0.165
S 0.244 0.973 0.485
S 0.739 0.666 0.408
S 0.189 0.185 0.789
S 0.097 0.575 0.859
S 0.120 0.762 0.672
S 0.913 0.931 0.935
Al has 4 Se/S at 2.32–2.39 Å; Ag has 3 to 5 Se/S at 2.51–3.07 Å; B has 3 or 4 Se/S at 1.77–2.05 Å; Ag–Ag contacts of 2.74–2.75 Å.

VASP's OSZICAR for S24 at 5 GPa, and the stress from its OUTCAR, to which the script adds a correction for the finite basis (the Pulay stress):
       N       E                     dE             d eps       ncg     rms          rms(c)
DAV:   1    -0.387030833477E+03   -0.38703E+03   -0.84874E+00  9976   0.160E+01    0.391E+00
DAV:   2    -0.386791934998E+03    0.23890E+00   -0.98642E-01 10576   0.990E+00    0.249E+00
DAV:   3    -0.386804320508E+03   -0.12386E-01   -0.26591E-01 10896   0.192E+00    0.143E+00
DAV:   4    -0.386805432774E+03   -0.11123E-02   -0.60518E-02 10336   0.243E+00    0.665E-01
DAV:   5    -0.386803606101E+03    0.18267E-02   -0.16746E-02 10440   0.125E+00    0.993E-02
DAV:   6    -0.386803582755E+03    0.23346E-04   -0.15763E-03 10960   0.283E-01    0.791E-02
DAV:   7    -0.386803595010E+03   -0.12254E-04   -0.17536E-04 10024   0.533E-02    0.415E-02
DAV:   8    -0.386803591658E+03    0.33515E-05   -0.14100E-05  5464   0.368E-02
   1 F= -.38680359E+03 E0= -.38680359E+03  d E =-.195985E-54
  in kB      44.64406    45.64694    46.19402    -0.11812    -0.07437    -0.02214
  external pressure =       45.50 kB  Pullay stress =        0.00 kB

AlAgSe2 at 5 GPa, as DFT relaxed it:
R-3m; a 3.644, b 3.644, c 19.553, α 90.0, β 90.0, γ 120.0
Al 3b 0.667 0.333 0.833
Ag 3a 0.000 0.000 0.000
Se 6c 0.000 0.000 0.761
Al has 6 Se at 2.53 Å; Ag has 6 Se at 2.80 Å.

VASP's OSZICAR for AlAgSe2 at 5 GPa, and the stress from its OUTCAR, to which the script adds a correction for the finite basis (the Pulay stress):
       N       E                     dE             d eps       ncg     rms          rms(c)
DAV:   1    -0.563102256980E+02   -0.56310E+02   -0.12239E+00  6144   0.180E+01    0.212E+00
DAV:   2    -0.561966017449E+02    0.11362E+00   -0.29628E-01  6072   0.131E+01    0.111E+00
DAV:   3    -0.561999235836E+02   -0.33218E-02   -0.41849E-02  6184   0.134E+00    0.874E-01
DAV:   4    -0.561998882403E+02    0.35343E-04   -0.51575E-03  5744   0.153E+00    0.266E-01
DAV:   5    -0.561996984603E+02    0.18978E-03   -0.13111E-03  6320   0.797E-01    0.338E-02
DAV:   6    -0.561996962317E+02    0.22286E-05   -0.13210E-04  5888   0.908E-02    0.315E-02
DAV:   7    -0.561997006927E+02   -0.44611E-05   -0.73511E-06  5248   0.198E-02    0.545E-03
DAV:   8    -0.561997019921E+02   -0.12994E-05   -0.86657E-07  3144   0.259E-02    0.267E-03
DAV:   9    -0.561997025729E+02   -0.58082E-06   -0.10394E-06  2992   0.677E-03
   1 F= -.56199703E+02 E0= -.56199703E+02  d E =-.879528E-25
  in kB      46.25114    46.25114    47.78122     0.00000    -0.00000    -0.00000
  external pressure =       46.76 kB  Pullay stress =        0.00 kB

Ag2Se at 5 GPa, as DFT relaxed it:
Pnma; a 12.974, b 4.124, c 4.061, α 90.0, β 90.0, γ 90.0
Ag 4c 0.247 0.250 0.587
Ag 4c 0.582 0.250 0.415
Se 4c 0.895 0.250 0.384
Ag has 4 or 5 Se at 2.71–3.00 Å.

VASP's OSZICAR for Ag2Se at 5 GPa, and the stress from its OUTCAR, to which the script adds a correction for the finite basis (the Pulay stress):
       N       E                     dE             d eps       ncg     rms          rms(c)
DAV:   1    -0.207909470499E+03   -0.20791E+03   -0.39735E+00 14736   0.140E+01    0.255E+00
DAV:   2    -0.207818988262E+03    0.90482E-01   -0.43724E-01 15632   0.743E+00    0.123E+00
DAV:   3    -0.207818372441E+03    0.61582E-03   -0.46521E-02 15744   0.164E+00    0.554E-01
DAV:   4    -0.207817675054E+03    0.69739E-03   -0.71220E-03 16832   0.840E-01    0.129E-01
DAV:   5    -0.207817586084E+03    0.88970E-04   -0.99505E-04 17304   0.313E-01    0.418E-02
DAV:   6    -0.207817603078E+03   -0.16994E-04   -0.13297E-04 13264   0.679E-02    0.219E-02
DAV:   7    -0.207817611527E+03   -0.84488E-05   -0.15298E-05  9792   0.538E-02    0.946E-03
DAV:   8    -0.207817618346E+03   -0.68186E-05   -0.58363E-06  7080   0.228E-02    0.189E-03
DAV:   9    -0.207817617623E+03    0.72234E-06   -0.27051E-06  6472   0.197E-02
   1 F= -.20781762E+03 E0= -.20781544E+03  d E =-.435755E-02
  in kB      42.67606    42.26382    42.89129     0.00000     0.00000     0.00000
  external pressure =       42.61 kB  Pullay stress =        0.00 kB

B2S3 at 5 GPa, as DFT relaxed it:
Cc; a 5.424, b 9.568, c 10.464, α 90.0, β 101.2, γ 90.0
B 4a 0.427 0.243 0.860
B 4a 0.152 0.418 0.610
B 4a 0.160 0.086 0.611
B 4a 0.902 0.078 0.860
S 4a 0.219 0.081 0.800
S 4a 0.726 0.238 0.802
S 4a 0.462 0.075 0.551
S 4a 0.969 0.251 0.549
S 4a 0.231 0.407 0.799
S 4a 0.967 0.077 0.050
B has 4 S at 1.84–1.95 Å.

VASP's OSZICAR for B2S3 at 5 GPa, and the stress from its OUTCAR, to which the script adds a correction for the finite basis (the Pulay stress):
       N       E                     dE             d eps       ncg     rms          rms(c)
DAV:   1    -0.161414376121E+03   -0.16141E+03   -0.34766E+00  4360   0.982E+00    0.285E+00
DAV:   2    -0.161397213207E+03    0.17163E-01   -0.11313E-01  4504   0.160E+00    0.212E+00
DAV:   3    -0.161402471760E+03   -0.52586E-02   -0.67727E-02  4392   0.978E-01    0.342E-01
DAV:   4    -0.161398034740E+03    0.44370E-02   -0.23742E-02  4392   0.679E-01    0.341E-01
DAV:   5    -0.161398135451E+03   -0.10071E-03   -0.27753E-03  4544   0.190E-01    0.727E-02
DAV:   6    -0.161398167854E+03   -0.32403E-04   -0.18018E-04  4744   0.663E-02    0.613E-02
DAV:   7    -0.161398169460E+03   -0.16061E-05   -0.33515E-05  4312   0.227E-02
   1 F= -.16139817E+03 E0= -.16139817E+03  d E =-.104746E-13
  in kB      48.27694    48.35011    48.53821     0.00000     0.00000    -0.01870
  external pressure =       48.39 kB  Pullay stress =        0.00 kB

Al2S3 at 5 GPa, as DFT relaxed it:
R-3c; a 5.941, b 5.941, c 16.086, α 90.0, β 90.0, γ 120.0
Al 12c 0.333 0.667 0.318
S 18e 0.667 0.642 0.083
Al has 6 S at 2.33–2.42 Å.

VASP's OSZICAR for Al2S3 at 5 GPa, and the stress from its OUTCAR, to which the script adds a correction for the finite basis (the Pulay stress):
       N       E                     dE             d eps       ncg     rms          rms(c)
DAV:   1    -0.859276880480E+02   -0.85928E+02   -0.21429E+00  1656   0.721E+00    0.356E+00
DAV:   2    -0.859345411211E+02   -0.68531E-02   -0.63462E-02  1936   0.126E+00    0.270E+00
DAV:   3    -0.859365955767E+02   -0.20545E-02   -0.25742E-02  1720   0.705E-01    0.764E-01
DAV:   4    -0.859350774714E+02    0.15181E-02   -0.47860E-03  1808   0.261E-01    0.294E-01
DAV:   5    -0.859351364207E+02   -0.58949E-04   -0.25118E-04  1960   0.655E-02    0.148E-01
DAV:   6    -0.859351664286E+02   -0.30008E-04   -0.57816E-06  1544   0.119E-02    0.121E-01
DAV:   7    -0.859352139083E+02   -0.47480E-04   -0.69913E-06  1624   0.154E-02    0.859E-03
DAV:   8    -0.859352099892E+02    0.39191E-05   -0.24693E-07  1168   0.253E-03    0.346E-03
DAV:   9    -0.859352073632E+02    0.26260E-05   -0.14405E-07  1160   0.200E-03
   1 F= -.85935207E+02 E0= -.85935207E+02  d E =-.663793E-12
  in kB      48.78126    48.78126    48.42382    -0.00000     0.00000    -0.00000
  external pressure =       48.66 kB  Pullay stress =        0.00 kB

Further known sources of error: forms, sites, paths or phases that the search missed.
